# Self-consistent phonons for S1: PoPtO3

Its self-consistent runs, the preliminary ones and those for corrections included. Energies and band edges depend on the cutoff and k-points, and different programs and functionals share no zero. A gap that is reported also takes in k-points off these meshes. More runs aren't shown, and the results use them
| Program | Functional | Cutoff (eV) | Cell | Å³/atom | k-points | Energy (eV) | Band edges on its mesh (eV) | Pressure (GPa) | Largest force (eV/Å) |
| --- | --- | --- | --- | --- | --- | --- | --- | --- | --- |
| Our DFT code | r2scan+rvv10 | 500 | Pt4Po4O12 | 14.373 | 12 | −124547.83575 | 12.5474 13.9265 | −0.483 | 0.0583 |
| Our DFT code | r2scan+rvv10 | 500 | Pt8Po8O24 | 14.444 | 8 | −249093.35910 | 12.3419 13.7765 | −0.295 | 4.4091 |
| Our DFT code | r2scan+rvv10 | 500 | Pt8Po8O24 | 14.444 | 8 | −249093.97624 | 12.2115 13.8925 | 0.043 | 2.1751 |
| Our DFT code | r2scan+rvv10 | 500 | Pt8Po8O24 | 14.444 | 8 | −249093.57603 | 12.2313 13.7814 | −0.019 | 2.5496 |
| Our DFT code | r2scan+rvv10 | 500 | Pt8Po8O24 | 14.444 | 8 | −249093.85847 | 12.2093 13.7616 | −1.853 | 2.5735 |
| Our DFT code | r2scan+rvv10 | 500 | Pt8Po8O24 | 14.444 | 8 | −249093.87270 | 12.2721 13.9140 | 1.066 | 3.9226 |
| Our DFT code | r2scan+rvv10 | 500 | Pt8Po8O24 | 14.444 | 8 | −249093.73441 | 12.2120 13.8382 | −1.079 | 2.2843 |
| Our DFT code | r2scan+rvv10 | 500 | Pt8Po8O24 | 14.444 | 8 | −249093.69212 | 12.2872 13.8308 | 0.696 | 3.3883 |
| Our DFT code | r2scan+rvv10 | 500 | Pt8Po8O24 | 14.444 | 8 | −249093.74115 | 12.2409 13.7886 | 0.268 | 3.5207 |
| Our DFT code | r2scan+rvv10 | 500 | Pt8Po8O24 | 14.444 | 8 | −249093.58821 | 12.2762 13.7989 | 0.097 | 3.2510 |
| Our DFT code | r2scan+rvv10 | 500 | Pt8Po8O24 | 14.444 | 8 | −249093.98582 | 12.1968 13.8022 | −0.151 | 1.9927 |
| Our DFT code | r2scan+rvv10 | 500 | Pt8Po8O24 | 14.444 | 8 | −249093.79569 | 12.2316 13.8002 | −1.030 | 2.0754 |
| Our DFT code | r2scan+rvv10 | 500 | Pt8Po8O24 | 14.444 | 8 | −249094.30612 | 12.2785 13.8310 | −0.134 | 2.7581 |
| Our DFT code | r2scan+rvv10 | 500 | Pt8Po8O24 | 14.444 | 8 | −249093.98880 | 12.2291 13.8748 | −0.284 | 2.5054 |
| Our DFT code | r2scan+rvv10 | 500 | Pt8Po8O24 | 14.444 | 8 | −249093.59658 | 12.1528 13.7366 | −1.517 | 2.6223 |
